# Thermal conductivity of the lattice: CuBPbBr7, polymorph S11

The nominal charges in CuBPbBr7 are Cu +2, B +3, Pb +2 and Br -1.

Thermal conductivity of the lattice of polymorph S11, from three-phonon and isotope scattering in the learned potential (phono3py, relaxation times, with the terms between branches)
| T (K) | Mean over directions (W/(m K)) | Share from coherence between branches |
| --- | --- | --- |
| 100 | 0.923 | 14% |
| 200 | 0.578 | 26% |
| 300 | 0.450 | 35% |
| 600 | 0.318 | 53% |
| 900 | 0.277 | 64% |

At 300 K, in W/(m K)
| Mean | Error bar | Along a | Along b | Along c | Mean with 30 nm grains |
| --- | --- | --- | --- | --- | --- |
| 0.450 | ±0.003 | 0.454 | 0.689 | 0.136 | 0.417 |

Sources of the error bar of S11, added in quadrature
| Source | Arithmetic | Change (W/(m K)) |
| --- | --- | --- |
| Mesh, carried on to an endless one | (0.450 − 0.449)/(∛(420/140) − 1) | 0.002 |
| Range of the constants | 0.451 − 0.449 | 0.002 |

Diffusivity κ/C and effusivity √(κC) of S11, from the mean conductivity and the harmonic heat capacity
| T (K) | κ (W/(m K)) | C (MJ/(m³ K)) | Diffusivity (mm²/s) | Effusivity (W √s/(m² K)) |
| --- | --- | --- | --- | --- |
| 100 | 0.923 | 1.02 | 0.907 | 970 |
| 300 | 0.450 | 1.27 | 0.355 | 760 |
| 600 | 0.318 | 1.34 | 0.238 | 650 |

The modes of S11 at 300 K, with medians weighted by the heat carried as particles
| Median frequency (THz) | Speed (km/s) | Lifetime (ps) | Mean free path (nm) |
| --- | --- | --- | --- |
| 2.2 | 1.41 | 2.1 | 3.1 |

Anharmonicity of S11
| T (K) | Width ÷ frequency, capped at 100%, mean by heat capacity | Heat capacity in overdamped modes | Anharmonic share of the rms force |
| --- | --- | --- | --- |
| 100 | 2.6% | 0.0% | 25% |
| 300 | 6.8% | 0.0% | 44% |
| 600 | 13.0% | 0.0% | 63% |

Limits and warnings
The bar is the mean's alone, and covers the mesh and the range of the third-order constants, but those constants weren't tested against DFT for S11. It doesn't cover the harmonic supercell's size, four-phonon scattering, the shift of frequencies with temperature or defects, which may matter more.
The formula for the coherence counts beating within one layer, chain or molecular unit as flow, even where no force joins that unit to the next. So it can overstate the conductivity across weak bonds, and with it the mean, which the bar doesn't cover.
The potential has no spins, so magnetic order, its heat capacity and its coupling to the lattice are left out.
In S11 44% of the rms force at 300 K isn't harmonic, so its values at that temperature and above are rough.
No separate long-range electric term is added to the phonons, so the splitting of longitudinal from transverse optical modes is missing at Γ and rough near it.
The values are for a perfect crystal, and assume that the phase survives at each temperature.

Wall time and hardware
The test of anharmonicity, the third-order constants and phono3py's three runs, in the learned potential, for S11 (20 atoms in the cell): 1,121 s on one H100 and 20 CPU cores, both shared with up to five other calculations.




Further known sources of error: the mesh of k-points or wave vectors; the Lorentzian lines, which overstate the terms between branches.